# Local structure and the atoms' vibrations: Mg5Sb4S2O9, polymorph F1

The nominal charges in Mg5Sb4S2O9 are Mg +2, Sb +3, S -2 and O -2.

Local structure and the atoms' vibrations of polymorph F1: near contacts, from the learned potential's harmonic phonons
Polymorph F1's values are those of ordering F1-1 (P1, 20 atoms) alone. It stands for 100% of the weight at 300 K, which is its own and that of any other orderings that weren't calculated and are assigned to it. It is periodic, so disorder among the sites isn't included.
| Pair | Contacts in the primitive cell | Mean length (Å) | Static variance (Å²) | Thermal σ² at 20 K (Å²) | At 300 K | Range of lengths (Å) | Range of σ² at 300 K |
| --- | --- | --- | --- | --- | --- | --- | --- |
| Mg–O | 26 | 2.088 | 0.0126 | 0.0046 | 0.0081 | 1.954 to 2.381 | 0.0040 to 0.0214 |
| Sb–O | 10 | 1.994 | 0.0028 | 0.0021 | 0.0028 | 1.946 to 2.129 | 0.0022 to 0.0055 |
| Mg–S from 2.49 Å | 1 | 2.489 | 0.0000 | 0.0041 | 0.0071 | 2.489 to 2.489 | 0.0071 to 0.0071 |
| Mg–S from 2.78 Å | 1 | 2.782 | 0.0000 | 0.0074 | 0.0231 | 2.782 to 2.782 | 0.0231 to 0.0231 |
| Sb–S | 2 | 2.369 | 0.0000 | 0.0019 | 0.0028 | 2.363 to 2.374 | 0.0028 to 0.0028 |

The atoms' vibrations in F1, where β is the reduced partition function ratio for a nominal isotope one unit heavier than the element's mean mass
| Element | Kinetic energy at 300 K (meV) | Mean force constant (N/m) | 1000 ln β per mass unit at 300 K | At 600 K |
| --- | --- | --- | --- | --- |
| O | 54.35 | 222 | 35.44 | 9.65 |
| Mg | 47.33 | 176 | 13.07 | 3.43 |
| S | 42.82 | 107 | 4.73 | 1.22 |
| Sb | 41.81 | 315 | 0.96 | 0.25 |

Limits and warnings
The motion is harmonic, so the peaks are symmetric. These values have no error bar of their own.
With the force constants interpolated between the supercell's own wave vectors, F1 has imaginary modes down to 0.27i THz, which are left out of any sum that meets them. At q = (0, 1/8, 0) in the conventional cell's reciprocal axes, interpolation gives 0.27i THz, and a supercell that holds that wave vector gives 0.26 THz. So that mode is an artefact of the interpolation.
No separate long-range electric term is added to the phonons, so the splitting of longitudinal from transverse optical modes is missing at Γ and rough near it.

Wall time and hardware
The phonons, the pair distributions and the neutron spectra together, in the learned potential, for F1 (20 atoms in the cell): 20 s on one H100 and 20 CPU cores, both shared with up to five other calculations.
